# The insertion of one atom for Fr: Fr5Hg

Its self-consistent runs, the preliminary ones and those for corrections included. Energies and band edges depend on the cutoff and k-points, and different programs and functionals share no zero
| Program | Functional | Cutoff (eV) | Cell | Å³/atom | k-points | Energy (eV) | Pressure (GPa) | Largest force (eV/Å) |
| --- | --- | --- | --- | --- | --- | --- | --- | --- |
| VASP | r2scan+rvv10 | 600 | Fr12Hg1 | 120.746 | 5 | −791.61071 | −0.219 | 0.0852 |
| VASP | r2scan+rvv10 (spin) | 600 | Fr12Hg1 | 120.746 | 5 | −791.69266 | −0.231 | 0.0830 |
| VASP | r2scan+rvv10 (spin) | 600 | Fr12Hg1 | 120.746 | 5 | −791.64119 | −0.224 | 0.0859 |
| VASP | r2scan+rvv10 | 600 | Fr12Hg1 | 104.833 | 5 | −791.84720 | 0.003 | 0.0824 |
| VASP | r2scan+rvv10 | 600 | Fr12Hg1 | 104.308 | 5 | −791.93084 | 0.003 | 0.0946 |
| VASP | r2scan+rvv10 | 600 | Fr12Hg1 | 104.813 | 5 | −791.96631 | −0.002 | 0.0323 |
| VASP | r2scan+rvv10 | 600 | Fr12Hg1 | 120.993 | 4 | −791.59992 | −0.205 | 0.1173 |
| VASP | r2scan+rvv10 (spin) | 600 | Fr12Hg1 | 120.993 | 4 | −791.66118 | −0.222 | 0.1089 |
| VASP | r2scan+rvv10 (spin) | 600 | Fr12Hg1 | 120.993 | 4 | −791.66128 | −0.222 | 0.1090 |
| VASP | r2scan+rvv10 (spin) | 600 | Fr12Hg1 | 101.552 | 4 | −791.98578 | 0.005 | 0.0206 |
| VASP | r2scan+rvv10 (spin) | 600 | Fr12Hg1 | 102.266 | 4 | −791.98533 | −0.001 | 0.0295 |
| VASP | r2scan+rvv10 | 600 | Fr12Hg1 | 103.734 | 4 | −791.89486 | 0.010 | 0.0179 |
| VASP | r2scan+rvv10 | 600 | Fr12Hg1 | 105.089 | 4 | −791.90304 | −0.013 | 0.0139 |
| VASP | r2scan+rvv10 | 600 | Fr12Hg1 | 103.882 | 4 | −791.90495 | −0.007 | 0.0102 |
| VASP | r2scan+rvv10 | 600 | Fr12Hg1 | 103.882 | 9 | −791.99135 | −0.053 | 0.0255 |
| VASP | r2scan+rvv10 | 600 | Fr12 | 117.737 | 3 | −743.01707 | 0.005 | 0.0000 |
| VASP | r2scan+rvv10 | 600 | Fr12 | 117.737 | 6 | −743.05756 | −0.063 | 0.0000 |
| VASP | r2scan+rvv10 | 600 | Fr12 | 117.128 | 4 | −743.01696 | 0.004 | 0.0000 |
| VASP | r2scan+rvv10 | 600 | Fr12 | 117.128 | 9 | −743.06274 | −0.055 | 0.0000 |
